# A search for the easiest sulfiding for F1-420: Fe5Ni4O2F14

Its self-consistent runs, the preliminary ones and those for corrections included. Energies and band edges depend on the cutoff and k-points, and different programs and functionals share no zero
| Program | Functional | Cutoff (eV) | Cell | Å³/atom | k-points | Energy (eV) | Pressure (GPa) | Largest force (eV/Å) |
| --- | --- | --- | --- | --- | --- | --- | --- | --- |
| VASP | r2scan+rvv10 (spin) | 500 | Ni2F4 | 11.013 | 15 | −49.57130 |  | 0.0220 |
| VASP | r2scan+rvv10 (spin) | 600 | Ni2F4 | 10.957 | 12 | −49.61196 | −0.006 | 0.0001 |
| VASP | r2scan+rvv10 | 500 | Ni2F4 | 10.957 | 15 | −46.24056 |  | 0.0101 |
| VASP | r2scan+rvv10 (spin) | 500 | Ni2F4 | 10.957 | 15 | −49.57290 |  | 0.0072 |
| VASP | r2scan+rvv10 (spin) | 500 | Ni2F4 | 10.957 | 15 | −49.63571 |  | 0.0224 |
| VASP | r2scan+rvv10 (spin) | 500 | Ni4F8 | 10.957 | 9 | −99.21310 |  | 0.0619 |
| VASP | r2scan+rvv10 (spin) | 500 | Ni4F8 | 10.957 | 14 | −99.18633 |  | 0.0463 |
| VASP | r2scan+rvv10 (spin) | 500 | Ni2F4 | 10.957 | 16 | −49.57235 |  | 0.0079 |
| VASP | r2scan+rvv10 (spin) | 500 | Ni4F8 | 10.957 | 9 | −99.22373 |  | 0.1367 |
| VASP | r2scan+rvv10 (spin) | 600 | Ni2F4 | 10.957 | 42 | −49.67565 | −0.358 | 0.0312 |
| VASP | r2scan+rvv10 (spin) | 500 | Fe1Ni3 | 10.813 | 10 | −52.76735 |  | 0.0000 |
| VASP | r2scan+rvv10 (spin) | 600 | Fe1Ni3 | 10.695 | 19 | −52.90986 | −0.017 | 0.0000 |
| VASP | r2scan+rvv10 | 500 | Fe1Ni3 | 10.695 | 35 | −50.69724 |  | 0.0000 |
| VASP | r2scan+rvv10 (spin) | 500 | Fe1Ni3 | 10.695 | 35 | −52.76640 |  | 0.0000 |
| VASP | r2scan+rvv10 (spin) | 500 | Fe2Ni6 | 10.695 | 20 | −104.38504 |  | 0.0000 |
| VASP | r2scan+rvv10 (spin) | 500 | Fe1Ni3 | 10.695 | 40 | −52.76760 |  | 0.0000 |
| VASP | r2scan+rvv10 (spin) | 500 | Fe2Ni6 | 10.695 | 56 | −104.63525 |  | 0.0000 |
| VASP | r2scan+rvv10 (spin) | 500 | Fe1Ni3 | 10.695 | 44 | −52.76498 |  | 0.0000 |
| VASP | r2scan+rvv10 (spin) | 500 | Fe2Ni6 | 10.695 | 58 | −104.51468 |  | 0.0000 |
| VASP | r2scan+rvv10 (spin) | 600 | Fe1Ni3 | 10.695 | 110 | −52.90647 | 0.406 | 0.0000 |
| VASP | r2scan+rvv10 (spin) | 500 | Fe6O8 | 10.751 | 4 | −159.30043 |  | 0.0158 |
| VASP | r2scan+rvv10 (spin) | 600 | Fe6O8 | 10.684 | 8 | −159.68650 | 0.069 | 0.0109 |
| VASP | r2scan+rvv10 | 500 | Fe6O8 | 10.684 | 10 | −150.12415 |  | 0.5139 |
| VASP | r2scan+rvv10 (spin) | 500 | Fe6O8 | 10.684 | 10 | −159.29487 |  | 0.0166 |
| VASP | r2scan+rvv10 (spin) | 500 | Fe6O8 | 10.684 | 18 | −159.90878 |  | 0.4779 |
| VASP | r2scan+rvv10 (spin) | 500 | Fe6O8 | 10.684 | 10 | −160.63191 |  | 0.5359 |
| VASP | r2scan+rvv10 (spin) | 600 | Fe6O8 | 10.320 | 8 | −161.19191 | 0.100 | 0.0014 |
| VASP | r2scan+rvv10 (spin) | 600 | Fe6O8 | 10.320 | 20 | −161.19171 | −0.115 | 0.0290 |
| VASP | r2scan+rvv10 (spin) | 500 | Fe2Ni2F8 | 11.499 | 14 | −105.44856 |  | 0.0595 |
| VASP | r2scan+rvv10 (spin) | 600 | Fe2Ni2F8 | 11.438 | 14 | −105.59670 | −0.056 | 0.0113 |
| VASP | r2scan+rvv10 (spin) | 600 | Fe2Ni2F8 | 11.438 | 64 | −105.59727 | −0.061 | 0.0113 |
| VASP | r2scan+rvv10 | 500 | Fe2Ni2F8 | 11.438 | 26 | −98.01654 |  | 0.8262 |
| VASP | r2scan+rvv10 (spin) | 500 | Fe2Ni2F8 | 11.438 | 26 | −105.46277 |  | 0.0082 |
| VASP | r2scan+rvv10 (spin) | 500 | Fe2Ni2F8 | 11.438 | 26 | −105.51899 |  | 0.0565 |
| VASP | r2scan+rvv10 (spin) | 500 | Fe2Ni2F8 | 11.438 | 26 | −105.51488 |  | 0.0550 |
| VASP | r2scan+rvv10 (spin) | 500 | Fe2Ni2F8 | 11.438 | 26 | −105.58769 |  | 0.0479 |
| VASP | r2scan+rvv10 (spin) | 500 | Fe4Ni4F16 | 11.438 | 16 | −211.11158 |  | 0.0578 |
| VASP | r2scan+rvv10 (spin) | 500 | Fe2Ni2F8 | 11.438 | 26 | −105.46344 |  | 0.0078 |
| VASP | r2scan+rvv10 (spin) | 500 | Fe4Ni4F16 | 11.438 | 16 | −211.10884 |  | 0.0614 |
| VASP | r2scan+rvv10 (spin) | 600 | Fe2Ni2F8 | 11.438 | 53 | −105.72242 | −0.597 | 0.0617 |
| VASP | r2scan+rvv10 (spin) | 500 | Ni2F4 | 11.015 | 20 | −49.57163 |  | 0.0082 |
| VASP | r2scan+rvv10 (spin) | 600 | Ni2F4 | 10.912 | 16 | −49.61240 | 0.126 | 0.0004 |
| VASP | r2scan+rvv10 | 500 | Ni2F4 | 10.912 | 20 | −46.23547 |  | 0.0674 |
| VASP | r2scan+rvv10 (spin) | 500 | Ni2F4 | 10.912 | 20 | −49.57325 |  | 0.0028 |
| VASP | r2scan+rvv10 (spin) | 500 | Ni2F4 | 10.912 | 20 | −49.63451 |  | 0.0290 |
| VASP | r2scan+rvv10 (spin) | 500 | Ni4F8 | 10.912 | 12 | −99.21899 |  | 0.1341 |
| VASP | r2scan+rvv10 (spin) | 500 | Ni2F4 | 10.912 | 23 | −49.57471 |  | 0.0031 |
| VASP | r2scan+rvv10 (spin) | 500 | Ni4F8 | 10.912 | 16 | −99.21708 |  | 0.0487 |
| VASP | r2scan+rvv10 (spin) | 500 | Ni4F8 | 10.912 | 12 | −99.21323 |  | 0.0605 |
| VASP | r2scan+rvv10 (spin) | 500 | Ni4F8 | 10.912 | 15 | −99.22001 |  | 0.0397 |
| VASP | r2scan+rvv10 (spin) | 600 | Ni2F4 | 10.912 | 63 | −49.67395 | −0.353 | 0.0316 |
| VASP | r2scan+rvv10 (spin) | 500 | Ni8Fe1 | 10.623 | 11 | −114.53547 |  | 0.0339 |
| VASP | r2scan+rvv10 (spin) | 600 | Ni8Fe1 | 10.563 | 15 | −114.70332 | −0.030 | 0.0061 |
| VASP | r2scan+rvv10 | 500 | Ni8Fe1 | 10.563 | 42 | −111.96628 |  | 0.3050 |
| VASP | r2scan+rvv10 (spin) | 500 | Ni8Fe1 | 10.563 | 42 | −114.56387 |  | 0.0197 |
| VASP | r2scan+rvv10 (spin) | 500 | Ni8Fe1 | 10.563 | 42 | −113.48973 |  | 0.0942 |
| VASP | r2scan+rvv10 (spin) | 500 | Ni16Fe2 | 10.563 | 55 | −227.17855 |  | 0.3658 |
| VASP | r2scan+rvv10 (spin) | 500 | Ni8Fe1 | 10.563 | 46 | −114.55233 |  | 0.0215 |
| VASP | r2scan+rvv10 (spin) | 500 | Ni16Fe2 | 10.563 | 27 | −227.86290 |  | 0.1833 |
| VASP | r2scan+rvv10 (spin) | 500 | Ni16Fe2 | 10.563 | 42 | −228.07018 |  | 0.1783 |
| VASP | r2scan+rvv10 (spin) | 600 | Ni8Fe1 | 10.563 | 78 | −114.82458 | −0.845 | 0.0276 |
| VASP | r2scan+rvv10 (spin) | 500 | Fe4O6 | 10.229 | 13 | −111.10627 |  | 0.0813 |
| VASP | r2scan+rvv10 (spin) | 600 | Fe4O6 | 10.246 | 13 | −111.38241 | 0.034 | 0.0098 |
| VASP | r2scan+rvv10 (spin) | 600 | Fe4O6 | 10.246 | 32 | −111.38109 | 0.055 | 0.0086 |
| VASP | r2scan+rvv10 | 500 | Fe4O6 | 10.246 | 16 | −105.29700 |  | 0.7243 |
| VASP | r2scan+rvv10 (spin) | 500 | Fe4O6 | 10.246 | 16 | −111.11360 |  | 0.0332 |
| VASP | r2scan+rvv10 (spin) | 500 | Fe4O6 | 10.246 | 16 | −112.62895 |  | 0.1570 |
| VASP | r2scan+rvv10 (spin) | 500 | Fe4O6 | 10.246 | 16 | −112.04584 |  | 0.2175 |
| VASP | r2scan+rvv10 (spin) | 500 | Fe4O6 | 10.246 | 16 | −111.85829 |  | 0.4305 |
| VASP | r2scan+rvv10 (spin) | 500 | Fe8O12 | 10.246 | 20 | −223.94568 |  | 0.2149 |
| VASP | r2scan+rvv10 (spin) | 500 | Fe8O12 | 10.246 | 20 | −224.32247 |  | 0.3782 |
| VASP | r2scan+rvv10 (spin) | 600 | Fe4O6 | 9.866 | 6 | −113.00784 | 0.116 | 0.0030 |
| VASP | r2scan+rvv10 (spin) | 500 | Fe4Ni2F12 | 11.667 | 9 | −161.25613 |  | 0.1115 |
| VASP | r2scan+rvv10 (spin) | 600 | Fe4Ni2F12 | 11.619 | 9 | −161.52709 | −0.072 | 0.0212 |
| VASP | r2scan+rvv10 (spin) | 600 | Fe4Ni2F12 | 11.619 | 24 | −161.52689 | −0.070 | 0.0224 |
| VASP | r2scan+rvv10 | 500 | Fe4Ni2F12 | 11.619 | 12 | −149.65739 |  | 0.9837 |
| VASP | r2scan+rvv10 (spin) | 500 | Fe4Ni2F12 | 11.619 | 12 | −161.27243 |  | 0.0332 |
| VASP | r2scan+rvv10 (spin) | 500 | Fe4Ni2F12 | 11.619 | 12 | −161.44520 |  | 0.0437 |
| VASP | r2scan+rvv10 (spin) | 500 | Fe4Ni2F12 | 11.619 | 12 | −161.32521 |  | 0.0760 |
| VASP | r2scan+rvv10 (spin) | 500 | Fe4Ni2F12 | 11.619 | 12 | −161.38169 |  | 0.1047 |
| VASP | r2scan+rvv10 (spin) | 500 | Fe4Ni2F12 | 11.619 | 12 | −161.31239 |  | 0.0464 |
| VASP | r2scan+rvv10 (spin) | 600 | Fe4Ni2F12 | 11.619 | 18 | −161.70050 | −0.698 | 0.0530 |
| VASP | r2scan+rvv10 (spin) | 500 | Fe2F6 | 12.283 | 13 | −67.98417 |  | 0.0476 |
| VASP | r2scan+rvv10 (spin) | 600 | Fe2F6 | 11.910 | 10 | −68.11819 | 0.039 | 0.0014 |
| VASP | r2scan+rvv10 | 500 | Fe2F6 | 11.910 | 13 | −63.11580 |  | 0.6663 |
| VASP | r2scan+rvv10 (spin) | 500 | Fe2F6 | 11.910 | 13 | −67.98947 |  | 0.0117 |
| VASP | r2scan+rvv10 (spin) | 500 | Fe2F6 | 11.910 | 13 | −68.33159 |  | 0.1159 |
| VASP | r2scan+rvv10 (spin) | 500 | Fe4F12 | 11.910 | 16 | −136.20678 |  | 0.1328 |
| VASP | r2scan+rvv10 (spin) | 500 | Fe4F12 | 11.910 | 8 | −136.34068 |  | 0.2056 |
| VASP | r2scan+rvv10 (spin) | 500 | Fe4F12 | 11.910 | 16 | −136.43429 |  | 0.1441 |
| VASP | r2scan+rvv10 (spin) | 600 | Fe2F6 | 11.945 | 10 | −68.47522 | 0.005 | 0.0031 |
| VASP | r2scan+rvv10 (spin) | 500 | Fe2O1F3 | 11.515 | 24 | −57.91001 |  | 0.1225 |
| VASP | r2scan+rvv10 (spin) | 600 | Fe2O1F3 | 11.511 | 44 | −58.02919 | 0.066 | 0.0178 |
| VASP | r2scan+rvv10 | 500 | Fe2O1F3 | 11.511 | 64 | −54.30533 |  | 0.7553 |
| VASP | r2scan+rvv10 (spin) | 500 | Fe2O1F3 | 11.511 | 64 | −57.90893 |  | 0.0529 |
| VASP | r2scan+rvv10 (spin) | 500 | Fe2O1F3 | 11.511 | 64 | −58.22937 |  | 0.6934 |
| VASP | r2scan+rvv10 (spin) | 500 | Fe4O2F6 | 11.511 | 33 | −116.08829 |  | 0.7122 |
| VASP | r2scan+rvv10 (spin) | 500 | Fe4O2F6 | 11.511 | 40 | −115.82791 |  | 0.4773 |
| VASP | r2scan+rvv10 (spin) | 500 | Fe4O2F6 | 11.511 | 40 | −116.39030 |  | 0.6617 |
| VASP | r2scan+rvv10 (spin) | 500 | Fe4O2F6 | 11.511 | 52 | −116.37528 |  | 0.7483 |
| VASP | r2scan+rvv10 (spin) | 500 | Fe4O2F6 | 11.511 | 33 | −116.09243 |  | 0.7827 |
| VASP | r2scan+rvv10 (spin) | 600 | Fe2O1F3 | 11.299 | 44 | −58.38088 | 0.112 | 0.0110 |
| VASP | r2scan+rvv10 (spin) | 600 | Fe4O2F6 | 11.338 | 31 | −116.66422 | 0.078 | 0.0342 |
| VASP | r2scan+rvv10 (spin) | 600 | Fe2O1F3 | 11.299 | 193 | −58.37845 | 0.114 | 0.0389 |
| VASP | r2scan+rvv10 | 600 | S1H2 | 650.000 | 1 | −14.82476 | −0.001 | 0.0001 |
| VASP | r2scan+rvv10 | 600 | O1H2 | 650.000 | 1 | −15.06425 | −0.002 | 0.0013 |
| VASP | r2scan+rvv10 | 600 | O1H2 | 650.000 | 1 | −15.06427 | −0.002 | 0.0012 |
| VASP | r2scan+rvv10 (spin) | 500 | Ni3S2 | 13.100 | 16 | −54.90704 |  | 0.0328 |
| VASP | r2scan+rvv10 | 600 | Ni3S2 | 12.939 | 16 | −55.00670 | 0.075 | 0.0121 |
| VASP | r2scan+rvv10 (spin) | 500 | Ni3S2 | 12.939 | 58 | −54.90603 |  | 0.0554 |
| VASP | r2scan+rvv10 | 500 | Ni3S2 | 12.939 | 58 | −54.90603 |  | 0.0536 |
| VASP | r2scan+rvv10 | 600 | Ni3S2 | 12.939 | 88 | −54.99587 | 0.270 | 0.0430 |
| VASP | r2scan+rvv10 (spin) | 500 | Fe2O2F2 | 11.070 | 20 | −59.67474 |  | 0.0543 |
| VASP | r2scan+rvv10 (spin) | 600 | Fe2O2F2 | 11.113 | 20 | −59.81402 | −0.052 | 0.0076 |
| VASP | r2scan+rvv10 (spin) | 600 | Fe2O2F2 | 11.113 | 84 | −59.81420 | −0.015 | 0.0089 |
| VASP | r2scan+rvv10 | 500 | Fe2O2F2 | 11.113 | 35 | −56.59171 |  | 0.9408 |
| VASP | r2scan+rvv10 (spin) | 500 | Fe2O2F2 | 11.113 | 35 | −59.67854 |  | 0.0073 |
| VASP | r2scan+rvv10 (spin) | 500 | Fe2O2F2 | 11.113 | 35 | −60.29819 |  | 0.7058 |
| VASP | r2scan+rvv10 (spin) | 500 | Fe4O4F4 | 11.113 | 26 | −120.42306 |  | 0.6854 |
| VASP | r2scan+rvv10 (spin) | 500 | Fe4O4F4 | 11.113 | 22 | −120.48880 |  | 0.7741 |
| VASP | r2scan+rvv10 (spin) | 500 | Fe4O4F4 | 11.113 | 26 | −120.40102 |  | 0.7083 |
| VASP | r2scan+rvv10 (spin) | 500 | Fe4O4F4 | 11.113 | 22 | −119.51882 |  | 0.0746 |
| VASP | r2scan+rvv10 (spin) | 500 | Fe4O4F4 | 11.113 | 26 | −120.40397 |  | 0.7172 |
| VASP | r2scan+rvv10 (spin) | 500 | Fe4O4F4 | 11.113 | 24 | −120.39133 |  | 0.7767 |
| VASP | r2scan+rvv10 (spin) | 600 | Fe2O2F2 | 10.780 | 16 | −60.51371 | 0.126 | 0.0060 |
| VASP | r2scan+rvv10 (spin) | 600 | Fe4O4F4 | 10.823 | 10 | −120.92259 | 0.027 | 0.0094 |
| VASP | r2scan+rvv10 (spin) | 500 | Fe2F6 | 13.007 | 13 | −67.94432 |  | 0.0403 |
| VASP | r2scan+rvv10 (spin) | 600 | Fe2F6 | 11.834 | 6 | −68.11515 | 0.337 | 0.0173 |
| VASP | r2scan+rvv10 | 500 | Fe2F6 | 11.834 | 13 | −63.15353 |  | 0.6634 |
| VASP | r2scan+rvv10 (spin) | 500 | Fe2F6 | 11.834 | 13 | −67.98896 |  | 0.0285 |
| VASP | r2scan+rvv10 (spin) | 500 | Fe2F6 | 11.834 | 13 | −68.33299 |  | 0.1017 |
| VASP | r2scan+rvv10 (spin) | 500 | Fe4F12 | 11.834 | 16 | −136.20179 |  | 0.1259 |
| VASP | r2scan+rvv10 (spin) | 500 | Fe4F12 | 11.834 | 8 | −136.34780 |  | 0.2116 |
| VASP | r2scan+rvv10 (spin) | 500 | Fe4F12 | 11.834 | 16 | −136.43084 |  | 0.1324 |
| VASP | r2scan+rvv10 (spin) | 600 | Fe2F6 | 11.917 | 10 | −68.47527 | 0.030 | 0.0024 |
| VASP | r2scan+rvv10 (spin) | 500 | Fe2F4 | 12.027 | 15 | −55.87766 |  | 0.0278 |
| VASP | r2scan+rvv10 (spin) | 600 | Fe2F4 | 11.951 | 12 | −55.97261 | 0.106 | 0.0093 |
| VASP | r2scan+rvv10 | 500 | Fe2F4 | 11.951 | 12 | −51.87176 |  | 0.5230 |
| VASP | r2scan+rvv10 (spin) | 500 | Fe2F4 | 11.951 | 12 | −55.87690 |  | 0.0089 |
| VASP | r2scan+rvv10 (spin) | 500 | Fe2F4 | 11.951 | 12 | −55.94624 |  | 0.0265 |
| VASP | r2scan+rvv10 (spin) | 500 | Fe4F8 | 11.951 | 15 | −111.81059 |  | 0.0369 |
| VASP | r2scan+rvv10 (spin) | 500 | Fe2F4 | 11.951 | 16 | −55.87770 |  | 0.0089 |
| VASP | r2scan+rvv10 (spin) | 500 | Fe4F8 | 11.951 | 15 | −111.82785 |  | 0.0555 |
| VASP | r2scan+rvv10 (spin) | 500 | Fe4F8 | 11.951 | 14 | −111.80833 |  | 0.0358 |
| VASP | r2scan+rvv10 (spin) | 500 | Fe4F8 | 11.951 | 6 | −111.81399 |  | 0.0908 |
| VASP | r2scan+rvv10 (spin) | 600 | Fe2F4 | 11.951 | 42 | −56.04248 | −0.746 | 0.0420 |
| VASP | r2scan+rvv10 (spin) | 500 | Ni4Fe2F12 | 11.345 | 9 | −154.96586 |  | 0.0955 |
| VASP | r2scan+rvv10 (spin) | 600 | Ni4Fe2F12 | 11.277 | 9 | −155.17046 | 0.121 | 0.0057 |
| VASP | r2scan+rvv10 (spin) | 600 | Ni4Fe2F12 | 11.277 | 24 | −155.16869 | 0.051 | 0.0069 |
| VASP | r2scan+rvv10 | 500 | Ni4Fe2F12 | 11.277 | 12 | −144.48182 |  | 0.6009 |
| VASP | r2scan+rvv10 (spin) | 500 | Ni4Fe2F12 | 11.277 | 12 | −154.99012 |  | 0.0177 |
| VASP | r2scan+rvv10 (spin) | 500 | Ni4Fe2F12 | 11.277 | 12 | −155.15927 |  | 0.0622 |
| VASP | r2scan+rvv10 (spin) | 500 | Ni4Fe2F12 | 11.277 | 12 | −155.05929 |  | 0.0743 |
| VASP | r2scan+rvv10 (spin) | 500 | Ni4Fe2F12 | 11.277 | 12 | −155.06491 |  | 0.0452 |
| VASP | r2scan+rvv10 (spin) | 500 | Ni8Fe4F24 | 11.277 | 13 | −310.17422 |  | 0.0644 |
| VASP | r2scan+rvv10 (spin) | 500 | Ni4Fe2F12 | 11.277 | 15 | −154.98772 |  | 0.0162 |
| VASP | r2scan+rvv10 (spin) | 600 | Ni4Fe2F12 | 11.277 | 18 | −155.33742 | −0.433 | 0.0657 |
